# A search for the first reaction for F1-1: Sr3Y13Al4

Its self-consistent runs, the preliminary ones and those for corrections included. Energies and band edges depend on the cutoff and k-points, and different programs and functionals share no zero
| Program | Functional | Cutoff (eV) | Cell | Å³/atom | k-points | Energy (eV) | Pressure (GPa) | Largest force (eV/Å) |
| --- | --- | --- | --- | --- | --- | --- | --- | --- |
| VASP | r2scan+rvv10 (spin) | 500 | Y8Al4 | 26.676 | 8 | −191.36931 |  | 0.1044 |
| VASP | r2scan+rvv10 (spin) | 600 | Y8Al4 | 26.540 | 12 | −191.39162 | 0.021 | 0.0044 |
| VASP | r2scan+rvv10 (spin) | 600 | Y8Al4 | 26.539 | 12 | −191.39160 | 0.024 | 0.0054 |
| VASP | r2scan+rvv10 (spin) | 500 | Y8Al4 | 26.540 | 24 | −191.37496 |  | 0.0100 |
| VASP | r2scan+rvv10 | 500 | Y8Al4 | 26.540 | 24 | −191.37496 |  | 0.0094 |
| VASP | r2scan+rvv10 | 600 | Y8Al4 | 26.540 | 36 | −191.38291 | −0.038 | 0.0155 |
| VASP | r2scan+rvv10 | 600 | O1H2 | 650.000 | 1 | −15.06425 | −0.002 | 0.0013 |
| VASP | r2scan+rvv10 | 600 | O1H2 | 650.000 | 1 | −15.06426 | −0.002 | 0.0012 |
| VASP | r2scan+rvv10 (spin) | 500 | H24O12 | 7.553 | 6 | −189.25167 |  | 0.1471 |
| VASP | r2scan+rvv10 | 600 | H24O12 | 7.623 | 6 | −189.36404 | 0.038 | 0.0119 |
| VASP | r2scan+rvv10 | 600 | H24O12 | 7.623 | 16 | −189.36406 | −0.232 | 0.0119 |
| VASP | r2scan+rvv10 (spin) | 500 | H24O12 | 7.799 | 6 | −189.14530 |  | 0.1302 |
| VASP | r2scan+rvv10 | 600 | H24O12 | 7.701 | 6 | −189.29032 | 0.011 | 0.0062 |
| VASP | r2scan+rvv10 | 600 | H24O12 | 7.701 | 18 | −189.29003 | −0.193 | 0.0065 |
| VASP | r2scan+rvv10 (spin) | 500 | H8O4 | 6.227 | 12 | −63.04217 |  | 0.1829 |
| VASP | r2scan+rvv10 | 600 | H8O4 | 6.065 | 12 | −63.09342 | 0.128 | 0.0228 |
| VASP | r2scan+rvv10 | 600 | H8O4 | 6.065 | 40 | −63.09315 | −0.150 | 0.0230 |
| VASP | r2scan+rvv10 (spin) | 500 | Y1H2 | 11.700 | 10 | −29.32114 |  | 0.0000 |
| VASP | r2scan+rvv10 (spin) | 600 | Y1H2 | 11.639 | 16 | −29.36987 | −0.006 | 0.0000 |
| VASP | r2scan+rvv10 (spin) | 600 | Y1H2 | 11.639 | 16 | −29.36987 | −0.013 | 0.0000 |
| VASP | r2scan+rvv10 (spin) | 500 | Y1H2 | 11.639 | 35 | −29.35849 |  | 0.0000 |
| VASP | r2scan+rvv10 | 500 | Y1H2 | 11.639 | 35 | −29.35844 |  | 0.0000 |
| VASP | r2scan+rvv10 | 600 | Y1H2 | 11.639 | 120 | −29.36942 | −0.053 | 0.0000 |
| VASP | r2scan+rvv10 (spin) | 500 | Y16O24 | 14.932 | 3 | −616.49369 |  | 0.0348 |
| VASP | r2scan+rvv10 | 600 | Y16O24 | 14.838 | 3 | −616.45415 | 0.051 | 0.0032 |
| VASP | r2scan+rvv10 | 600 | Y16O24 | 14.838 | 7 | −616.45498 | 0.046 | 0.0033 |
